# The RPA on the volume for MoF6: HfMo3F22

Its other runs
| Program | Run | Functional | Cutoff or basis | k-mesh | Å³/atom | Energy (eV) | With exact exchange (eV) | RPA correlation (eV) |
| --- | --- | --- | --- | --- | --- | --- | --- | --- |
| VASP | RPA | pbe orbitals | 540 eV | 6×12×12 | 13.343 | −40.21645 |  |  |
| VASP | RPA | pbe orbitals | 540 eV | 2×2×2 | 13.343 | −40.19065 |  |  |
| VASP | RPA | pbe orbitals | 540 eV | 3×3×3 | 13.343 | −40.21787 |  |  |
| VASP | RPA | pbe orbitals | 540 eV | 3×3×6 | 13.343 | −40.21793 |  |  |
| VASP | RPA | pbe orbitals | 540 eV | 6×12×12 | 12.073 | −39.94164 |  |  |
| VASP | RPA | pbe orbitals | 540 eV | 6×12×12 | 14.746 | −40.35984 |  |  |
| VASP | RPA | pbe orbitals | 540 eV | 2×2×2 | 12.073 | −39.89744 | −88.39381 | −97.68120 |
| VASP | RPA | pbe orbitals | 400 eV | 2×2×2 | 12.073 | −38.16094 | −87.29806 | −77.21314 |
| VASP | RPA | pbe orbitals | 400 eV | 3×3×3 | 12.073 | −38.17428 | −86.52623 | −77.53905 |
| VASP | RPA | pbe orbitals | 400 eV | 3×3×6 | 12.073 | −38.20718 | −86.39719 | −77.60287 |
| VASP | RPA | pbe orbitals | 540 eV | 3×3×3 | 12.073 | −39.93804 |  |  |
| VASP | RPA | pbe orbitals | 540 eV | 3×3×6 | 12.073 | −39.93980 |  |  |
| VASP | RPA | pbe orbitals | 540 eV | 2×2×2 | 14.746 | −40.33967 | −88.68293 | −97.43660 |
| VASP | RPA | pbe orbitals | 400 eV | 2×2×2 | 14.746 | −38.62956 | −87.67528 | −77.14698 |
| VASP | RPA | pbe orbitals | 400 eV | 3×3×3 | 14.746 | −38.54076 | −86.95419 | −77.24921 |
| VASP | RPA | pbe orbitals | 400 eV | 3×3×6 | 14.746 | −38.51434 | −86.79935 | −77.28985 |
| VASP | RPA | pbe orbitals | 540 eV | 3×3×3 | 14.746 | −40.35958 |  |  |
| VASP | RPA | pbe orbitals | 540 eV | 3×3×6 | 14.746 | −40.35864 |  |  |
